# Phonons of SiF4 in DFT: Fe3Si4Se12F

Calculated with VASP (r²SCAN+rVV10) and phonopy.

## The displacements

| Run | Atom | Displacement (Å) | Energy above the undisplaced cell (meV) | Restoring force over displacement (eV/Å²) | Electronic steps |
| --- | --- | --- | --- | --- | --- |
| 1 | F 1 | 0.0000 0.0000 0.0200 | 3.01 | 15.701 | 9 |
| 2 | Si 65 | 0.0000 0.0000 0.0200 | 11.12 | 55.557 | 9 |
| 3 | F 1 | 0.0000 0.0000 −0.0200 | 3.30 | 15.283 | 9 |
| 4 | Si 65 | 0.0000 0.0000 −0.0200 | 11.12 | 55.555 | 9 |

## The run that the report quotes

```
DAV:   3    -0.589687740409E+03    0.15269E-01   -0.22826E-01   968   0.122E+00    0.143E+00
DAV:   4    -0.589683260789E+03    0.44796E-02   -0.33634E-02   984   0.930E-01    0.313E-01
DAV:   5    -0.589683380689E+03   -0.11990E-03   -0.10673E-03  1000   0.114E-01    0.525E-02
DAV:   6    -0.589683454313E+03   -0.73624E-04   -0.22054E-04  1040   0.465E-02    0.689E-02
DAV:   7    -0.589683481223E+03   -0.26910E-04   -0.22390E-05   864   0.223E-02    0.156E-02
DAV:   8    -0.589683490701E+03   -0.94782E-05   -0.70089E-06   560   0.186E-02    0.934E-03
DAV:   9    -0.589683488781E+03    0.19192E-05   -0.24912E-06   488   0.970E-03
   1 F= -.58968349E+03 E0= -.58968349E+03  d E =-.450096E-17
```

```
  FREE ENERGIE OF THE ION-ELECTRON SYSTEM (eV)
  ---------------------------------------------------
  free  energy   TOTEN  =      -589.68348878 eV

  energy  without entropy=     -589.68348878  energy(sigma->0) =     -589.68348878
 POSITION                                       TOTAL-FORCE (eV/Angst)
 -----------------------------------------------------------------------------------
     -1.70477      1.70477      1.70477         0.001532     -0.001532      0.004794
     -4.31208      4.31208      4.31208        -0.008760      0.008760      0.007056
     -6.91939      6.91939      6.91939        -0.006556      0.006556      0.006592
     -9.52670      9.52670      9.52670        -0.208978      0.208978      0.280355
     -9.52670      9.52670      4.31208        -0.007852      0.007852     -0.000027
     -1.70477      1.70477      6.91939        -0.011950      0.011950      0.004649
     -4.31208      4.31208      9.52670        -0.010179      0.010179      0.012235
     -6.91939      6.91939      1.70477        -0.012676      0.012676      0.010342
     -9.52670      4.31208      9.52670        -0.009923      0.010738      0.013817
     -1.70477      6.91939      1.70477        -0.006970      0.013819      0.008539
     -4.31208      9.52670      4.31208        -0.008259      0.008549      0.005971
     -6.91939      1.70477      6.91939        -0.005588      0.009433      0.005420
     -6.91939      1.70477      1.70477        -0.013819      0.006970      0.008539
     -9.52670      4.31208      4.31208        -0.008549      0.008259      0.005971
     -1.70477      6.91939      6.91939        -0.009433      0.005588      0.005420
     -4.31208      9.52670      9.52670        -0.010738      0.009923      0.013817
     -9.52670      0.90254      0.90254         0.207012      0.207012      0.269822
     -1.70477      3.50985      3.50985        -0.008550     -0.012410     -0.012773
     -4.31208      6.11716      6.11716        -0.009910     -0.009910     -0.011841
     -6.91939      8.72447      8.72447        -0.004121     -0.011044     -0.009764
     -6.91939      8.72447      3.50985        -0.012410     -0.008550     -0.012773
     -9.52670      0.90254      6.11716        -0.010824     -0.010824     -0.018893
     -1.70477      3.50985      8.72447        -0.011044     -0.004121     -0.009764
     -4.31208      6.11716      0.90254        -0.008501     -0.008501     -0.006658
     -6.91939      3.50985      8.72447        -0.005333     -0.005333     -0.007898
     -9.52670      6.11716      0.90254        -0.008733     -0.007937     -0.005061
     -1.70477      8.72447      3.50985        -0.005989     -0.005989     -0.013460
     -4.31208      0.90254      6.11716        -0.010419     -0.010126     -0.012948
     -4.31208      0.90254      0.90254        -0.007937     -0.008733     -0.005061
     -6.91939      3.50985      3.50985        -0.011418     -0.011418     -0.011564
     -9.52670      6.11716      6.11716        -0.010126     -0.010419     -0.012948
     -1.70477      8.72447      8.72447        -0.019302     -0.019302     -0.013369
     -8.72447      8.72447      1.70477        -0.001532      0.001532      0.004794
     -0.90254      0.90254      4.31208         0.007852     -0.007852     -0.000027
     -3.50985      3.50985      6.91939         0.006556     -0.006556      0.006592
     -6.11716      6.11716      9.52670         0.010179     -0.010179      0.012235
     -6.11716      6.11716      4.31208         0.008760     -0.008760      0.007056
     -8.72447      8.72447      6.91939         0.011950     -0.011950      0.004649
     -0.90254      0.90254      9.52670         0.208978     -0.208978      0.280355
     -3.50985      3.50985      1.70477         0.012676     -0.012676      0.010342
     -6.11716      0.90254      9.52670         0.010738     -0.009923      0.013817
     -8.72447      3.50985      1.70477         0.006970     -0.013819      0.008539
     -0.90254      6.11716      4.31208         0.008549     -0.008259      0.005971
     -3.50985      8.72447      6.91939         0.005588     -0.009433      0.005420
     -3.50985      8.72447      1.70477         0.013819     -0.006970      0.008539
     -6.11716      0.90254      4.31208         0.008259     -0.008549      0.005971
     -8.72447      3.50985      6.91939         0.009433     -0.005588      0.005420
     -0.90254      6.11716      9.52670         0.009923     -0.010738      0.013817
     -6.11716      9.52670      0.90254         0.007937      0.008733     -0.005061
     -8.72447      1.70477      3.50985         0.005989      0.005989     -0.013460
     -0.90254      4.31208      6.11716         0.010126      0.010419     -0.012948
     -3.50985      6.91939      8.72447         0.005333      0.005333     -0.007898
     -3.50985      6.91939      3.50985         0.011418      0.011418     -0.011564
     -6.11716      9.52670      6.11716         0.010419      0.010126     -0.012948
     -8.72447      1.70477      8.72447         0.019302      0.019302     -0.013369
     -0.90254      4.31208      0.90254         0.008733      0.007937     -0.005061
     -3.50985      1.70477      8.72447         0.004121      0.011044     -0.009764
     -6.11716      4.31208      0.90254         0.008501      0.008501     -0.006658
     -8.72447      6.91939      3.50985         0.008550      0.012410     -0.012773
     -0.90254      9.52670      6.11716         0.010824      0.010824     -0.018893
     -0.90254      9.52670      0.90254        -0.207012     -0.207012      0.269822
     -3.50985      1.70477      3.50985         0.012410      0.008550     -0.012773
     -6.11716      4.31208      6.11716         0.009910      0.009910     -0.011841
     -8.72447      6.91939      8.72447         0.011044      0.004121     -0.009764
      0.00000      0.00000      0.02000         0.000000      0.000000     -1.111131
     -2.60731      2.60731      2.60731        -0.015049      0.015049      0.010712
     -5.21462      5.21462      5.21462         0.000000      0.000000      0.008741
     -7.82193      7.82193      7.82193        -0.014981      0.014981      0.010885
     -7.82193      7.82193      2.60731         0.015049     -0.015049      0.010712
      0.00000      0.00000      5.21462         0.000000      0.000000      0.038304
     -2.60731      2.60731      7.82193         0.014981     -0.014981      0.010885
     -5.21462      5.21462      0.00000         0.000000      0.000000     -0.010330
     -7.82193      2.60731      7.82193        -0.014909     -0.014909      0.010726
      0.00000      5.21462      0.00000         0.000000      0.000000     -0.016963
     -2.60731      7.82193      2.60731        -0.014980     -0.014980      0.010549
     -5.21462      0.00000      5.21462         0.000000      0.000000      0.012759
     -5.21462      0.00000      0.00000         0.000000      0.000000     -0.016963
     -7.82193      2.60731      2.60731         0.014980      0.014980      0.010549
      0.00000      5.21462      5.21462         0.000000      0.000000      0.012759
     -2.60731      7.82193      7.82193         0.014909      0.014909      0.010726
 -----------------------------------------------------------------------------------
    total drift:                                0.000000     -0.000001      0.000149
```

## Frequencies at the wave vectors that the supercell holds, in THz

(0.500, 0.500, 0.500): 1.14 1.14 1.14 3.58 3.58 3.58 8.63 8.63 10.92 10.92 10.92 23.75 30.57 30.57 30.57

(0.500, 0.500, 0.000): 1.32 1.98 2.52 2.81 3.12 3.53 7.97 8.07 11.00 11.09 11.40 23.63 29.32 29.83 31.19

(−0.250, −0.250, 0.250): 1.84 1.84 2.36 2.69 3.28 3.28 8.00 8.16 10.96 10.96 11.68 23.63 29.82 29.82 31.11

(−0.250, −0.250, −0.250): 2.35 2.35 2.35 2.82 2.82 2.82 7.97 7.97 11.22 11.22 11.22 23.65 30.09 30.09 30.09

Further known sources of error: the phonons' missing dipole–dipole term; the size of the finite steps or strains.
